# Phonons of SrAg2I4 in DFT: SrMnAg2I8

Calculated with VASP (r²SCAN+rVV10) and phonopy.

## The displacements

| Run | Atom | Displacement (Å) | Energy above the undisplaced cell (meV) | Restoring force over displacement (eV/Å²) | Electronic steps |
| --- | --- | --- | --- | --- | --- |
| 1 | Sr 1 | 0.0173 −0.0100 0.0000 | 0.91 | 4.527 | 12 |
| 2 | Sr 1 | 0.0173 0.0100 −0.0001 | 0.91 | 4.551 | 12 |
| 3 | Sr 1 | −0.0002 −0.0005 0.0200 | 0.81 | 4.060 | 12 |
| 4 | Sr 4 | 0.0173 −0.0100 0.0000 | 0.95 | 4.553 | 12 |
| 5 | Sr 4 | 0.0173 0.0100 −0.0001 | 0.93 | 4.535 | 12 |
| 6 | Sr 4 | −0.0002 −0.0005 0.0200 | 0.84 | 4.089 | 12 |
| 7 | Sr 7 | 0.0173 −0.0100 0.0000 | 0.86 | 4.549 | 12 |
| 8 | Sr 7 | 0.0173 0.0100 −0.0001 | 0.88 | 4.530 | 12 |
| 9 | Sr 7 | −0.0002 −0.0005 0.0200 | 0.80 | 4.078 | 12 |
| 10 | Ag 10 | 0.0173 −0.0100 0.0000 | 0.48 | 2.241 | 12 |
| 11 | Ag 10 | 0.0173 0.0100 −0.0001 | 0.46 | 2.418 | 12 |
| 12 | Ag 10 | −0.0002 −0.0005 0.0200 | 1.15 | 2.334 | 12 |
| 13 | Ag 13 | 0.0173 −0.0100 0.0000 | 0.42 | 2.433 | 10 |
| 14 | Ag 13 | 0.0173 0.0100 −0.0001 | 0.46 | 2.272 | 13 |
| 15 | Ag 13 | −0.0002 −0.0005 0.0200 | −0.26 | 2.121 | 10 |
| 16 | Ag 16 | 0.0173 −0.0100 0.0000 | 0.54 | 2.280 | 10 |
| 17 | Ag 16 | 0.0173 0.0100 −0.0001 | 0.47 | 2.419 | 13 |
| 18 | Ag 16 | −0.0002 −0.0005 0.0200 | 1.13 | 2.300 | 10 |
| 19 | Ag 19 | 0.0173 −0.0100 0.0000 | 0.46 | 2.454 | 12 |
| 20 | Ag 19 | 0.0173 0.0100 −0.0001 | 0.50 | 2.265 | 12 |
| 21 | Ag 19 | −0.0002 −0.0005 0.0200 | −0.25 | 2.146 | 12 |
| 22 | Ag 22 | 0.0173 −0.0100 0.0000 | 0.56 | 2.214 | 12 |
| 23 | Ag 22 | 0.0173 0.0100 −0.0001 | 0.46 | 1.711 | 12 |
| 24 | Ag 22 | −0.0002 −0.0005 0.0200 | −0.08 | 2.147 | 10 |
| 25 | Ag 25 | 0.0173 −0.0100 0.0000 | 0.36 | 2.362 | 12 |
| 26 | Ag 25 | 0.0173 0.0100 −0.0001 | 0.22 | 1.600 | 12 |
| 27 | Ag 25 | −0.0002 −0.0005 0.0200 | 0.99 | 2.296 | 12 |
| 28 | I 28 | 0.0173 −0.0100 0.0000 | 0.62 | 3.108 | 12 |
| 29 | I 28 | 0.0173 0.0100 −0.0001 | 0.57 | 3.234 | 12 |
| 30 | I 28 | −0.0002 −0.0005 0.0200 | 1.44 | 3.983 | 12 |
| 31 | I 31 | 0.0173 −0.0100 0.0000 | 0.60 | 3.262 | 12 |
| 32 | I 31 | 0.0173 0.0100 −0.0001 | 0.66 | 3.093 | 12 |
| 33 | I 31 | −0.0002 −0.0005 0.0200 | 0.19 | 4.097 | 10 |
| 34 | I 34 | 0.0173 −0.0100 0.0000 | 0.52 | 2.565 | 12 |
| 35 | I 34 | 0.0173 0.0100 −0.0001 | 0.49 | 2.491 | 12 |
| 36 | I 34 | −0.0002 −0.0005 0.0200 | 0.61 | 3.259 | 12 |
| 37 | I 37 | 0.0173 −0.0100 0.0000 | 0.45 | 2.489 | 12 |
| 38 | I 37 | 0.0173 0.0100 −0.0001 | 0.50 | 2.563 | 12 |
| 39 | I 37 | −0.0002 −0.0005 0.0200 | 0.71 | 3.285 | 12 |
| 40 | I 40 | 0.0173 −0.0100 0.0000 | 0.69 | 3.135 | 12 |
| 41 | I 40 | 0.0173 0.0100 −0.0001 | 0.59 | 3.225 | 12 |
| 42 | I 40 | −0.0002 −0.0005 0.0200 | 1.43 | 3.982 | 12 |
| 43 | I 43 | 0.0173 −0.0100 0.0000 | 0.64 | 3.245 | 12 |
| 44 | I 43 | 0.0173 0.0100 −0.0001 | 0.70 | 3.111 | 12 |
| 45 | I 43 | −0.0002 −0.0005 0.0200 | 0.19 | 4.118 | 12 |
| 46 | I 46 | 0.0173 −0.0100 0.0000 | 0.56 | 2.576 | 12 |
| 47 | I 46 | 0.0173 0.0100 −0.0001 | 0.52 | 2.488 | 12 |
| 48 | I 46 | −0.0002 −0.0005 0.0200 | 0.60 | 3.256 | 12 |
| 49 | I 49 | 0.0173 −0.0100 0.0000 | 0.50 | 2.486 | 12 |
| 50 | I 49 | 0.0173 0.0100 −0.0001 | 0.52 | 2.565 | 12 |
| 51 | I 49 | −0.0002 −0.0005 0.0200 | 0.71 | 3.291 | 12 |
| 52 | I 52 | 0.0173 −0.0100 0.0000 | 0.64 | 3.246 | 12 |
| 53 | I 52 | 0.0173 0.0100 −0.0001 | 0.52 | 2.983 | 12 |
| 54 | I 52 | −0.0002 −0.0005 0.0200 | 1.46 | 3.991 | 12 |
| 55 | I 55 | 0.0173 −0.0100 0.0000 | 0.62 | 3.113 | 12 |
| 56 | I 55 | 0.0173 0.0100 −0.0001 | 0.70 | 3.096 | 12 |
| 57 | I 55 | −0.0002 −0.0005 0.0200 | 0.17 | 4.128 | 12 |
| 58 | I 58 | 0.0173 −0.0100 0.0000 | 0.47 | 2.565 | 12 |
| 59 | I 58 | 0.0173 0.0100 −0.0001 | 0.47 | 2.463 | 12 |
| 60 | I 58 | −0.0002 −0.0005 0.0200 | 0.60 | 3.246 | 12 |
| 61 | I 61 | 0.0173 −0.0100 0.0000 | 0.53 | 2.492 | 12 |
| 62 | I 61 | 0.0173 0.0100 −0.0001 | 0.53 | 2.536 | 12 |
| 63 | I 61 | −0.0002 −0.0005 0.0200 | 0.71 | 3.278 | 12 |
| 64 | Sr 1 | −0.0173 0.0100 −0.0000 | 0.90 | 4.524 | 12 |
| 65 | Sr 1 | −0.0173 −0.0100 0.0001 | 0.91 | 4.551 | 12 |
| 66 | Sr 1 | 0.0002 0.0005 −0.0200 | 0.81 | 4.063 | 12 |
| 67 | Sr 4 | −0.0173 0.0100 −0.0000 | 0.87 | 4.553 | 12 |
| 68 | Sr 4 | −0.0173 −0.0100 0.0001 | 0.88 | 4.533 | 12 |
| 69 | Sr 4 | 0.0002 0.0005 −0.0200 | 0.80 | 4.079 | 12 |
| 70 | Sr 7 | −0.0173 0.0100 −0.0000 | 0.97 | 4.547 | 10 |
| 71 | Sr 7 | −0.0173 −0.0100 0.0001 | 0.94 | 4.530 | 10 |
| 72 | Sr 7 | 0.0002 0.0005 −0.0200 | 0.84 | 4.084 | 12 |
| 73 | Ag 10 | −0.0173 0.0100 −0.0000 | 0.47 | 2.459 | 10 |
| 74 | Ag 10 | −0.0173 −0.0100 0.0001 | 0.50 | 2.292 | 10 |
| 75 | Ag 10 | 0.0002 0.0005 −0.0200 | −0.26 | 2.135 | 12 |
| 76 | Ag 13 | −0.0173 0.0100 −0.0000 | 0.52 | 2.250 | 12 |
| 77 | Ag 13 | −0.0173 −0.0100 0.0001 | 0.49 | 2.425 | 10 |
| 78 | Ag 13 | 0.0002 0.0005 −0.0200 | 1.15 | 2.307 | 12 |
| 79 | Ag 16 | −0.0173 0.0100 −0.0000 | 0.40 | 2.435 | 12 |
| 80 | Ag 16 | −0.0173 −0.0100 0.0001 | 0.46 | 2.240 | 12 |
| 81 | Ag 16 | 0.0002 0.0005 −0.0200 | −0.24 | 2.100 | 12 |
| 82 | Ag 19 | −0.0173 0.0100 −0.0000 | 0.48 | 2.267 | 10 |
| 83 | Ag 19 | −0.0173 −0.0100 0.0001 | 0.45 | 2.438 | 10 |
| 84 | Ag 19 | 0.0002 0.0005 −0.0200 | 1.15 | 2.355 | 12 |
| 85 | Ag 22 | −0.0173 0.0100 −0.0000 | 0.36 | 2.353 | 10 |
| 86 | Ag 22 | −0.0173 −0.0100 0.0001 | 0.22 | 1.657 | 10 |
| 87 | Ag 22 | 0.0002 0.0005 −0.0200 | 0.98 | 2.295 | 12 |
| 88 | Ag 25 | −0.0173 0.0100 −0.0000 | 0.56 | 2.217 | 10 |
| 89 | Ag 25 | −0.0173 −0.0100 0.0001 | 0.45 | 1.723 | 10 |
| 90 | Ag 25 | 0.0002 0.0005 −0.0200 | −0.10 | 2.122 | 10 |
| 91 | I 28 | −0.0173 0.0100 −0.0000 | 0.65 | 3.238 | 12 |
| 92 | I 28 | −0.0173 −0.0100 0.0001 | 0.70 | 3.104 | 12 |
| 93 | I 28 | 0.0002 0.0005 −0.0200 | 0.18 | 4.126 | 12 |
| 94 | I 31 | −0.0173 0.0100 −0.0000 | 0.68 | 3.130 | 12 |
| 95 | I 31 | −0.0173 −0.0100 0.0001 | 0.60 | 3.223 | 12 |
| 96 | I 31 | 0.0002 0.0005 −0.0200 | 1.44 | 3.989 | 12 |
| 97 | I 34 | −0.0173 0.0100 −0.0000 | 0.49 | 2.487 | 12 |
| 98 | I 34 | −0.0173 −0.0100 0.0001 | 0.53 | 2.569 | 12 |
| 99 | I 34 | 0.0002 0.0005 −0.0200 | 0.71 | 3.286 | 12 |
| 100 | I 37 | −0.0173 0.0100 −0.0000 | 0.56 | 2.571 | 12 |
| 101 | I 37 | −0.0173 −0.0100 0.0001 | 0.52 | 2.488 | 12 |
| 102 | I 37 | 0.0002 0.0005 −0.0200 | 0.60 | 3.257 | 12 |
| 103 | I 40 | −0.0173 0.0100 −0.0000 | 0.59 | 3.268 | 12 |
| 104 | I 40 | −0.0173 −0.0100 0.0001 | 0.67 | 3.096 | 12 |
| 105 | I 40 | 0.0002 0.0005 −0.0200 | 0.19 | 4.117 | 12 |
| 106 | I 43 | −0.0173 0.0100 −0.0000 | 0.63 | 3.113 | 12 |
| 107 | I 43 | −0.0173 −0.0100 0.0001 | 0.57 | 3.246 | 12 |
| 108 | I 43 | 0.0002 0.0005 −0.0200 | 1.43 | 3.976 | 12 |
| 109 | I 46 | −0.0173 0.0100 −0.0000 | 0.46 | 2.495 | 12 |
| 110 | I 46 | −0.0173 −0.0100 0.0001 | 0.49 | 2.563 | 12 |
| 111 | I 46 | 0.0002 0.0005 −0.0200 | 0.71 | 3.283 | 12 |
| 112 | I 49 | −0.0173 0.0100 −0.0000 | 0.51 | 2.563 | 12 |
| 113 | I 49 | −0.0173 −0.0100 0.0001 | 0.50 | 2.489 | 12 |
| 114 | I 49 | 0.0002 0.0005 −0.0200 | 0.60 | 3.259 | 12 |
| 115 | I 52 | −0.0173 0.0100 −0.0000 | 0.64 | 3.115 | 12 |
| 116 | I 52 | −0.0173 −0.0100 0.0001 | 0.70 | 3.099 | 12 |
| 117 | I 52 | 0.0002 0.0005 −0.0200 | 0.17 | 4.133 | 12 |
| 118 | I 55 | −0.0173 0.0100 −0.0000 | 0.65 | 3.247 | 12 |
| 119 | I 55 | −0.0173 −0.0100 0.0001 | 0.52 | 2.979 | 12 |
| 120 | I 55 | 0.0002 0.0005 −0.0200 | 1.46 | 3.990 | 12 |
| 121 | I 58 | −0.0173 0.0100 −0.0000 | 0.54 | 2.493 | 12 |
| 122 | I 58 | −0.0173 −0.0100 0.0001 | 0.53 | 2.538 | 12 |
| 123 | I 58 | 0.0002 0.0005 −0.0200 | 0.71 | 3.282 | 12 |
| 124 | I 61 | −0.0173 0.0100 −0.0000 | 0.48 | 2.567 | 12 |
| 125 | I 61 | −0.0173 −0.0100 0.0001 | 0.47 | 2.462 | 12 |
| 126 | I 61 | 0.0002 0.0005 −0.0200 | 0.60 | 3.247 | 12 |

## The run that the report quotes

```
DAV:   6    -0.145117667305E+04    0.26531E-03   -0.14463E-03  6016   0.164E-01    0.319E-01
DAV:   7    -0.145117649223E+04    0.18082E-03   -0.82471E-04  6432   0.119E-01    0.100E-01
DAV:   8    -0.145117654364E+04   -0.51414E-04   -0.41381E-04  5808   0.504E-02    0.937E-02
DAV:   9    -0.145117653761E+04    0.60291E-05   -0.16716E-05  4552   0.147E-02    0.553E-02
DAV:  10    -0.145117654086E+04   -0.32476E-05   -0.26971E-05  5440   0.257E-02    0.153E-02
DAV:  11    -0.145117654654E+04   -0.56743E-05   -0.27940E-05  4920   0.126E-02    0.126E-02
DAV:  12    -0.145117654728E+04   -0.74341E-06   -0.74866E-06  3584   0.713E-03
   1 F= -.14511765E+04 E0= -.14511765E+04  d E =-.166526E-51
```

```
  FREE ENERGIE OF THE ION-ELECTRON SYSTEM (eV)
  ---------------------------------------------------
  free  energy   TOTEN  =     -1451.17654728 eV

  energy  without entropy=    -1451.17654728  energy(sigma->0) =    -1451.17654728
 POSITION                                       TOTAL-FORCE (eV/Angst)
 -----------------------------------------------------------------------------------
      9.05865     -3.12850     28.11353         0.000037      0.000432      0.000601
      6.74158      0.90611     28.09171         0.000042      0.000434      0.000602
      4.41873     -3.13024     28.12447         0.000042      0.000433      0.000596
      6.74682     -1.34886     13.99204        -0.001893      0.000678     -0.001270
     11.38674     -1.34713     13.98110        -0.001844      0.000626     -0.001271
      2.10690     -1.35059     14.00298        -0.001745      0.000711     -0.001282
      6.72709     -4.87987     42.25140         0.002112     -0.001157      0.002130
      4.41002     -0.84526     42.22958         0.002116     -0.001134      0.002085
      9.04994     -0.84352     42.21864         0.002114     -0.001140      0.002127
      6.71310     -4.29963     34.32680        -0.000264      0.002339     -0.034446
      4.39603     -0.26502     34.30498        -0.000265      0.002337     -0.034453
      9.03595     -0.26328     34.29404        -0.000273      0.002336     -0.034448
      2.07501      0.34314     36.02679         0.002153     -0.003322      0.034467
      6.71493      0.34487     36.01585         0.002149     -0.003323      0.034438
     11.35485      0.34660     36.00491         0.002155     -0.003340      0.034447
      9.08584     -2.55260     20.18984        -0.002075      0.003876     -0.032779
      6.76876      1.48202     20.16802        -0.002074      0.003881     -0.032772
      4.44592     -2.55433     20.20078        -0.002087      0.003863     -0.032776
      6.76525     -1.95042     21.91274        -0.000444     -0.002850      0.034319
      4.44818      2.08420     21.89092        -0.000442     -0.002807      0.034348
      9.08810      2.08593     21.87998        -0.000448     -0.002839      0.034320
      6.60277     -1.43751      7.79624         0.009623     -0.010721      0.020365
     11.24269     -1.43577      7.78530        -0.007378      0.019534      0.019779
      8.92561      2.59884      7.76348        -0.018365     -0.007206      0.022289
      7.21838     -3.76071      6.08699         0.005984      0.000016     -0.029251
      4.90131      0.27391      6.06517         0.014937      0.005320     -0.061091
      9.54123      0.27564      6.05423         0.005986      0.000067     -0.029195
      4.39789     -0.95608     37.12589         0.001947      0.003286     -0.031166
      9.03781     -0.95434     37.11495         0.001952      0.003306     -0.031155
      6.72074      3.08027     37.09313         0.001929      0.003299     -0.031160
      9.03244     -2.99966     33.21668         0.000345     -0.004351      0.032138
      6.71536      1.03495     33.19486         0.000329     -0.004340      0.032146
      4.39252     -3.00140     33.22762         0.000344     -0.004335      0.032153
      6.74079     -1.76603     29.96543         0.000420      0.000996      0.003780
     11.38071     -1.76429     29.95449         0.000423      0.000996      0.003780
      2.10087     -1.76776     29.97636         0.000418      0.000996      0.003779
      6.72505     -2.20660     40.37768         0.001774     -0.001652     -0.002011
     11.36497     -2.20486     40.36674         0.001759     -0.001618     -0.002009
      2.08513     -2.20833     40.38862         0.001740     -0.001645     -0.002007
      2.12871      0.78404     22.99973        -0.000338      0.005281     -0.032146
      6.76863      0.78577     22.98879        -0.000317      0.005274     -0.032152
     11.40855      0.78751     22.97786        -0.000322      0.005298     -0.032153
      6.76261     -1.25261     19.09260        -0.001811     -0.003669      0.030489
     11.40253     -1.25087     19.08166        -0.001802     -0.003657      0.030479
      2.12269     -1.25434     19.10354        -0.001804     -0.003671      0.030485
      6.74904     -4.02279     15.86542        -0.001708      0.001427      0.001659
      4.43197      0.01183     15.84360        -0.001703      0.001422      0.001707
      9.07189      0.01356     15.83266        -0.001710      0.001416      0.001658
      6.73659     -4.49248     26.27257        -0.000339     -0.000297     -0.004320
      4.41952     -0.45786     26.25075        -0.000341     -0.000301     -0.004324
      9.05944     -0.45613     26.23981        -0.000342     -0.000298     -0.004323
      4.32320     -0.06012      8.87008        -0.009740     -0.004605      0.050306
      8.96296     -0.05887      8.87914         0.002516      0.003383     -0.030646
      6.64011     -4.09522      8.91190         0.002395      0.003639     -0.030648
      7.18058     -1.10290      4.97091         0.002694     -0.005501      0.025466
     11.82050     -1.10116      4.95997        -0.001211      0.001482      0.025301
      2.54066     -1.10463      4.98185        -0.008533     -0.007465      0.022753
      9.39865     -2.49028      1.73091         0.002330     -0.000849      0.002392
      7.08158      1.54434      1.70909         0.001987     -0.000858      0.002425
      4.75873     -2.49201      1.74185         0.002178     -0.000587      0.002401
      9.06089     -2.70868     12.13831         0.000285     -0.000926     -0.006017
      6.74382      1.32593     12.11649        -0.003645     -0.000609     -0.005256
      4.42097     -2.71042     12.14925        -0.001953      0.002688     -0.005685
 -----------------------------------------------------------------------------------
    total drift:                               -0.001729     -0.003185     -0.000840
```

## Frequencies at the wave vectors that the supercell holds, in THz

(0.333, 0.333, 0.000): 0.63 0.69 0.70 0.90 0.90 0.91 0.98 1.00 1.01 1.22 1.23 1.24 1.38 1.42 1.43 1.69 1.71 1.72 1.77 1.78 1.79 1.80 1.81 1.81 1.82 1.82 1.83 2.26 2.26 2.27 2.28 2.28 2.28 2.49 2.49 2.49 2.66 2.66 2.67 2.84 2.84 2.84 2.98 2.99 2.99 3.29 3.30 3.31 3.53 3.53 3.54 3.57 3.59 3.59 3.76 3.78 3.78 4.13 4.13 4.14 4.15 4.15 4.15

Further known sources of error: the phonons' missing dipole–dipole term.
